# Inelastic neutron scattering: Sr2CdSi6Pb3O18, polymorph S37

The nominal charges in Sr2CdSi6Pb3O18 are Sr +2, Cd +2, Si +4, Pb +2 and O -2.

Inelastic neutron scattering of polymorph S37: peaks of a powder's coherent one-phonon spectrum at 20 K, from the learned potential's phonons, averaged over Q from 2 to 10 1/Å
A peak is a bin, 1.31 meV wide, that stands over three combined standard errors above the dip between it and any higher one. The search starts after the first bin that lies wholly above 0.1 THz, and at most the ten highest are listed.
| Energy (meV) | THz | S (fm² per meV and atom) | Standard error of S over ten batches of directions |
| --- | --- | --- | --- |
| 5.9 | 1.42 | 0.1218 | ±0.0021 |
| 13.7 | 3.32 | 0.0809 | ±0.0013 |
| 16.4 | 3.96 | 0.0818 | ±0.0017 |
| 21.6 | 5.22 | 0.0663 | ±0.0011 |
| 26.8 | 6.49 | 0.0480 | ±0.0009 |
| 38.6 | 9.34 | 0.0566 | ±0.0009 |
| 42.5 | 10.29 | 0.0398 | ±0.0006 |
| 46.5 | 11.24 | 0.0278 | ±0.0007 |
| 56.9 | 13.77 | 0.0299 | ±0.0004 |
| 60.9 | 14.72 | 0.0324 | ±0.0005 |

Limits and warnings
The bars cover the sampling alone. Incoherent scattering, absorption, scattering by several phonons and the modes' widths are left out, as is which Q and E an instrument can reach.
For Pb in S37 44% of the rms force isn't harmonic at 600 K, so that element's motion is rough from there.
No separate long-range electric term is added to the phonons, so the splitting of longitudinal from transverse optical modes is missing at Γ and rough near it.
Neutrons are strongly absorbed by natural Cd, and that absorption is left out.
The scattering length of Cd is complex and depends on energy, and one real number is used for it.

Wall time and hardware
The phonons, the pair distributions and the neutron spectra together, in the learned potential, for S37 (60 atoms in the cell): 127 s on one H100 and 20 CPU cores, both shared with up to five other calculations.
